# The removal of an element for S60: SrCoCu3O4

Its self-consistent runs, the preliminary ones and those for corrections included. Energies and band edges depend on the cutoff and k-points, and different programs and functionals share no zero
| Program | Functional | Cutoff (eV) | Cell | Å³/atom | k-points | Energy (eV) | Pressure (GPa) | Largest force (eV/Å) |
| --- | --- | --- | --- | --- | --- | --- | --- | --- |
| VASP | r2scan+rvv10 (spin) | 500 | Sr4Co4O16 | 15.676 | 8 | −260.80711 |  | 0.7027 |
| VASP | r2scan+rvv10 (spin) | 600 | Sr4Co4O16 | 14.874 | 8 | −261.31094 | −0.013 | 0.0088 |
| VASP | r2scan+rvv10 (spin) | 500 | Sr4Co4O16 | 20.704 | 6 | −249.37705 |  | 2.5041 |
| VASP | r2scan+rvv10 (spin) | 600 | Sr4Co4O16 | 14.874 | 6 | −255.72135 | −1.524 | 1.8385 |
| VASP | r2scan+rvv10 (spin) | 600 | Sr4Co4O16 | 14.032 | 8 | −258.69426 | −0.037 | 0.0182 |
| VASP | r2scan+rvv10 (spin) | 600 | Sr4Co4O16 | 14.032 | 22 | −258.69423 | −0.103 | 0.0167 |
| VASP | r2scan+rvv10 (spin) | 600 | Sr4Co4O16 | 14.031 | 13 | −258.69429 | 0.018 | 0.0187 |
| VASP | r2scan+rvv10 | 500 | Sr4Co4O16 | 14.874 | 8 | −254.86497 |  | 0.9917 |
| VASP | r2scan+rvv10 (spin) | 500 | Sr4Co4O16 | 14.874 | 8 | −261.13023 |  | 0.0323 |
| VASP | r2scan+rvv10 (spin) | 500 | Sr4Co4O16 | 14.874 | 8 | −261.12348 |  | 0.1969 |
| VASP | r2scan+rvv10 (spin) | 500 | Sr4Co4O16 | 14.874 | 8 | −261.13163 |  | 0.0351 |
| VASP | r2scan+rvv10 (spin) | 500 | Sr4Co4O16 | 14.874 | 8 | −261.12337 |  | 0.1988 |
| VASP | r2scan+rvv10 (spin) | 600 | Sr4Co4O16 | 14.874 | 18 | −261.31173 | −0.065 | 0.0081 |
| VASP | r2scan+rvv10 (spin) | 600 | Sr4Co4O16 | 14.047 | 8 | −261.83298 | 0.032 | 0.0159 |
| VASP | r2scan+rvv10 (spin) | 600 | Sr4Co4O16 | 14.053 | 12 | −261.83214 | 0.074 | 0.0052 |
| VASP | r2scan+rvv10 (spin) | 600 | Sr4Co4O16 | 14.053 | 18 | −261.83155 | −0.085 | 0.0051 |
| VASP | r2scan+rvv10 (spin) | 600 | Sr4Co4O16 | 14.874 | 18 | −261.31335 | −0.100 | 0.0091 |
| VASP | r2scan+rvv10 (spin) | 500 | Sr4Co4O16 | 14.053 | 16 | −261.40953 |  | 0.4692 |
| VASP | r2scan+rvv10 (spin) | 500 | Sr4Co4O16 | 14.053 | 16 | −261.66507 |  | 0.0423 |
| VASP | r2scan+rvv10 (spin) | 500 | Sr4Co4O16 | 14.053 | 16 | −261.41027 |  | 0.4678 |
| VASP | r2scan+rvv10 (spin) | 500 | Sr4Co4O16 | 14.053 | 16 | −261.66587 |  | 0.0442 |
| VASP | r2scan+rvv10 (spin) | 600 | Sr4Co4O16 | 14.017 | 12 | −261.97835 | −0.015 | 0.0125 |
| VASP | r2scan+rvv10 (spin) | 600 | Sr4Co4O16 | 14.053 | 18 | −261.83237 | −0.093 | 0.0093 |
| VASP | r2scan+rvv10 (spin) | 600 | Sr4Co4O16 | 14.017 | 18 | −261.97974 | −0.105 | 0.0120 |
| VASP | r2scan+rvv10 | 500 | Sr4Co4O16 | 14.031 | 12 | −251.12112 |  | 1.8386 |
| VASP | r2scan+rvv10 (spin) | 500 | Sr4Co4O16 | 14.031 | 12 | −258.50483 |  | 0.0341 |
| VASP | r2scan+rvv10 (spin) | 500 | Sr4Co4O16 | 14.031 | 12 | −257.93921 |  | 1.2021 |
| VASP | r2scan+rvv10 (spin) | 500 | Sr4Co4O16 | 14.031 | 12 | −258.48753 |  | 0.0235 |
| VASP | r2scan+rvv10 (spin) | 500 | Sr4Co4O16 | 14.031 | 12 | −257.92839 |  | 1.1940 |
| VASP | r2scan+rvv10 (spin) | 600 | Sr4Co4O16 | 14.031 | 18 | −258.69458 | −0.127 | 0.0169 |
| VASP | r2scan+rvv10 (spin) | 600 | Sr4Co4O16 | 13.700 | 13 | −258.38615 | −0.010 | 0.0032 |
| VASP | r2scan+rvv10 (spin) | 600 | Sr4Co4O16 | 13.700 | 18 | −258.38621 | −0.116 | 0.0036 |
| VASP | r2scan+rvv10 (spin) | 500 | Sr4Co4O16 | 20.704 | 12 | −249.37872 |  | 2.5020 |
| VASP | r2scan+rvv10 (spin) | 500 | Sr4Co4O16 | 20.704 | 12 | −249.31433 |  | 2.5019 |
| VASP | r2scan+rvv10 (spin) | 500 | Sr4Co4O16 | 20.704 | 12 | −249.33014 |  | 2.5167 |
| VASP | r2scan+rvv10 (spin) | 500 | O8 | 12.975 | 12 | −45.84282 |  | 0.6843 |
| VASP | r2scan+rvv10 (spin) | 600 | O8 | 16.455 | 12 | −46.56322 | 0.073 | 0.0369 |
| VASP | r2scan+rvv10 (spin) | 600 | O8 | 16.382 | 9 | −46.56355 | 0.006 | 0.0039 |
| VASP | r2scan+rvv10 | 500 | O8 | 16.382 | 9 | −40.87446 |  | 0.2175 |
| VASP | r2scan+rvv10 (spin) | 500 | O8 | 16.382 | 9 | −46.54379 |  | 0.1064 |
| VASP | r2scan+rvv10 (spin) | 500 | O8 | 16.382 | 9 | −46.54180 |  | 0.0977 |
| VASP | r2scan+rvv10 (spin) | 500 | O16 | 16.382 | 9 | −93.07050 |  | 0.0945 |
| VASP | r2scan+rvv10 (spin) | 500 | O16 | 16.382 | 10 | −93.08611 |  | 0.0901 |
| VASP | r2scan+rvv10 (spin) | 600 | O8 | 16.382 | 26 | −46.56329 | −0.103 | 0.0045 |
| VASP | r2scan+rvv10 (spin) | 500 | O8 | 12.975 | 24 | −45.84319 |  | 0.6848 |
| VASP | r2scan+rvv10 (spin) | 500 | O8 | 12.975 | 24 | −46.15198 |  | 0.6853 |
| VASP | r2scan+rvv10 (spin) | 500 | O16 | 12.975 | 22 | −92.15458 |  | 0.7489 |
| VASP | r2scan+rvv10 (spin) | 500 | Sr4Co4O12 | 11.919 | 10 | −244.82921 |  | 0.1794 |
| VASP | r2scan+rvv10 (spin) | 600 | Sr4Co4O12 | 11.695 | 12 | −245.05267 | −0.010 | 0.0050 |
| VASP | r2scan+rvv10 | 500 | Sr4Co4O12 | 11.695 | 20 | −243.94798 |  | 0.1095 |
| VASP | r2scan+rvv10 (spin) | 500 | Sr4Co4O12 | 11.695 | 20 | −244.85925 |  | 0.0224 |
| VASP | r2scan+rvv10 (spin) | 500 | Sr4Co4O12 | 11.695 | 20 | −244.12417 |  | 0.4329 |
| VASP | r2scan+rvv10 (spin) | 500 | Sr4Co4O12 | 11.695 | 20 | −244.83665 |  | 0.0317 |
| VASP | r2scan+rvv10 (spin) | 500 | Sr8Co8O24 | 11.695 | 14 | −489.66039 |  | 0.0251 |
| VASP | r2scan+rvv10 (spin) | 500 | Sr8Co8O24 | 11.695 | 20 | −489.18230 |  | 1.6531 |
| VASP | r2scan+rvv10 (spin) | 500 | Sr4Co4O12 | 11.695 | 22 | −244.85308 |  | 0.0526 |
| VASP | r2scan+rvv10 (spin) | 500 | Sr4Co4O12 | 13.346 | 16 | −242.95998 |  | 1.5300 |
| VASP | r2scan+rvv10 (spin) | 500 | Sr4Co4O12 | 13.346 | 16 | −242.01560 |  | 1.5683 |
| VASP | r2scan+rvv10 (spin) | 500 | Sr4Co4O12 | 13.346 | 16 | −242.94133 |  | 1.5380 |
| VASP | r2scan+rvv10 (spin) | 600 | Sr8Co8O24 | 11.746 | 10 | −489.85544 | 0.035 | 0.0182 |
| VASP | r2scan+rvv10 (spin) | 600 | Sr8Co8O24 | 11.746 | 31 | −489.85670 | 0.079 | 0.0195 |
| VASP | r2scan+rvv10 (spin) | 500 | Sr1Co1O3 | 10.967 | 10 | −60.77634 |  | 0.0000 |
| VASP | r2scan+rvv10 (spin) | 600 | Sr1Co1O3 | 10.809 | 14 | −60.87617 | 0.273 | 0.0000 |
| VASP | r2scan+rvv10 | 500 | Sr1Co1O3 | 10.809 | 19 | −60.18428 |  | 0.0000 |
| VASP | r2scan+rvv10 (spin) | 500 | Sr1Co1O3 | 10.809 | 19 | −60.82199 |  | 0.0000 |
| VASP | r2scan+rvv10 (spin) | 500 | Sr2Co2O6 | 10.809 | 11 | −120.96931 |  | 0.0000 |
| VASP | r2scan+rvv10 (spin) | 500 | Sr2Co2O6 | 10.809 | 24 | −121.22904 |  | 0.0000 |
| VASP | r2scan+rvv10 (spin) | 600 | Sr1Co1O3 | 10.809 | 44 | −60.85861 | 1.431 | 0.0000 |
| VASP | r2scan+rvv10 (spin) | 500 | Sr4Co4O16 | 14.124 | 10 | −263.84897 |  | 0.6411 |
| VASP | r2scan+rvv10 (spin) | 600 | Sr4Co4O16 | 13.450 | 14 | −264.32336 | 0.004 | 0.0196 |
| VASP | r2scan+rvv10 (spin) | 600 | Sr4Co4O16 | 13.450 | 40 | −264.32307 | −0.085 | 0.0208 |
| VASP | r2scan+rvv10 (spin) | 500 | Sr4Co4O16 | 14.031 | 8 | −258.50574 |  | 0.0365 |
| VASP | r2scan+rvv10 (spin) | 600 | Sr4Co4O16 | 14.029 | 8 | −258.69483 | 0.002 | 0.0121 |
| VASP | r2scan+rvv10 (spin) | 600 | Sr4Co4O16 | 14.029 | 22 | −258.69461 | −0.144 | 0.0094 |
| VASP | r2scan+rvv10 (spin) | 600 | Sr4Co4O16 | 14.031 | 18 | −258.69458 | −0.175 | 0.0283 |
